# Inelastic neutron scattering: K12Mg4Zn3Sn5F36, polymorph F3

The nominal charges in K12Mg4Zn3Sn5F36 are K +1, Mg +2, Zn +2, Sn +2 and F -1.

Inelastic neutron scattering of polymorph F3: peaks of a powder's coherent one-phonon spectrum at 20 K, from the learned potential's phonons, averaged over Q from 2 to 10 1/Å
Polymorph F3 is an ensemble of orderings, and the values are those of ordering F3-6 (P1, 60 atoms) alone. It stands for 48% of the weight at 300 K, which is its own and that of any other orderings that weren't calculated and are assigned to it. It is periodic, so disorder among the sites isn't included.
A peak is a bin, 0.92 meV wide, that stands over three combined standard errors above the dip between it and any higher one. The search starts after the first bin that lies wholly above 0.1 THz, and at most the ten highest are listed.
| Energy (meV) | THz | S (fm² per meV and atom) | Standard error of S over ten batches of directions |
| --- | --- | --- | --- |
| 5.0 | 1.22 | 0.1469 | ±0.0027 |
| 6.9 | 1.66 | 0.1173 | ±0.0018 |
| 13.3 | 3.22 | 0.1384 | ±0.0016 |
| 15.1 | 3.66 | 0.1292 | ±0.0013 |
| 17.9 | 4.32 | 0.1263 | ±0.0009 |
| 25.2 | 6.10 | 0.0825 | ±0.0014 |
| 30.7 | 7.43 | 0.0595 | ±0.0005 |
| 32.6 | 7.87 | 0.0530 | ±0.0005 |
| 36.2 | 8.76 | 0.0429 | ±0.0009 |
| 39.0 | 9.43 | 0.0413 | ±0.0007 |

Limits and warnings
The bars cover the sampling alone. Incoherent scattering, absorption, scattering by several phonons and the modes' widths are left out, as is which Q and E an instrument can reach.
In ordering F3-6 51% of the rms force at 600 K isn't harmonic, so its values at that temperature and above are rough.
For K in ordering F3-6 43% of the rms force isn't harmonic at 300 K, so that element's motion is rough from there.
In ordering F3-1 56% of the rms force at 600 K isn't harmonic, so its values at that temperature and above are rough.
For K in ordering F3-1 42% of the rms force isn't harmonic at 300 K, so that element's motion is rough from there.
In ordering S149 51% of the rms force at 600 K isn't harmonic, so its values at that temperature and above are rough.
For K in ordering S149 46% of the rms force isn't harmonic at 300 K, so that element's motion is rough from there.
No separate long-range electric term is added to the phonons, so the splitting of longitudinal from transverse optical modes is missing at Γ and rough near it.

Wall time and hardware
The phonons, the pair distributions and the neutron spectra together, in the learned potential, for ordering F3-6 (60 atoms in the cell): 106 s on one H100 and 20 CPU cores, both shared with up to five other calculations.
The phonons, the pair distributions and the neutron spectra together, in the learned potential, for ordering F3-1 (60 atoms in the cell): 121 s on one H100 and 20 CPU cores, both shared with up to five other calculations.
The phonons, the pair distributions and the neutron spectra together, in the learned potential, for ordering S149 (60 atoms in the cell): 106 s on one H100 and 20 CPU cores, both shared with up to five other calculations.
